# Thermal conductivity of the lattice: RbYbAu3, polymorph S1

The nominal charges in RbYbAu3 are Rb +1, Yb +2 and Au -1.

Thermal conductivity of the lattice of polymorph S1, from three-phonon and isotope scattering in the learned potential (phono3py, relaxation times, with the terms between branches)
| T (K) | Mean over directions (W/(m K)) | Share from coherence between branches |
| --- | --- | --- |
| 100 | 3.01 | 3% |
| 200 | 1.56 | 7% |
| 300 | 1.09 | 11% |
| 600 | 0.627 | 23% |
| 900 | 0.473 | 32% |

At 300 K, in W/(m K)
| Mean | Error bar | Along a | Along b | Along c | Mean with 30 nm grains |
| --- | --- | --- | --- | --- | --- |
| 1.09 | ±0.16 | 1.34 | 1.50 | 0.431 | 0.807 |

Sources of the error bar of S1, added in quadrature
| Source | Arithmetic | Change (W/(m K)) |
| --- | --- | --- |
| Mesh, carried on to an endless one | (1.090 − 1.027)/(∛(1001/360) − 1) | 0.155 |
| Range of the constants | 1.058 − 1.027 | 0.031 |

Diffusivity κ/C and effusivity √(κC) of S1, from the mean conductivity and the harmonic heat capacity
| T (K) | κ (W/(m K)) | C (MJ/(m³ K)) | Diffusivity (mm²/s) | Effusivity (W √s/(m² K)) |
| --- | --- | --- | --- | --- |
| 100 | 3.01 | 1.45 | 2.08 | 2090 |
| 300 | 1.09 | 1.62 | 0.675 | 1330 |
| 600 | 0.627 | 1.63 | 0.384 | 1010 |

The modes of S1 at 300 K, with medians weighted by the heat carried as particles
| Median frequency (THz) | Speed (km/s) | Lifetime (ps) | Mean free path (nm) |
| --- | --- | --- | --- |
| 1.1 | 1.18 | 5.4 | 6.9 |

Anharmonicity of S1
| T (K) | Width ÷ frequency, capped at 100%, mean by heat capacity | Heat capacity in overdamped modes | Anharmonic share of the rms force |
| --- | --- | --- | --- |
| 100 | 1.0% | 0.0% | 16% |
| 300 | 2.9% | 0.0% | 27% |
| 600 | 5.9% | 0.0% | 38% |

Limits and warnings
The bar is the mean's alone, and covers the mesh and the range of the third-order constants, but those constants weren't tested against DFT for S1. It doesn't cover the harmonic supercell's size, four-phonon scattering, the shift of frequencies with temperature or defects, which may matter more.
This is the lattice's part alone. If it is a metal, as in the DFT that relaxed it, the electrons carry heat too and scatter the phonons, and both are left out.
No separate long-range electric term is added to the phonons, so the splitting of longitudinal from transverse optical modes is missing at Γ and rough near it.
The values are for a perfect crystal, and assume that the phase survives at each temperature.

Wall time and hardware
The test of anharmonicity, the third-order constants and phono3py's three runs, in the learned potential, for S1 (10 atoms in the cell): 256 s on one H100 and 20 CPU cores, both shared with up to five other calculations.




Further known sources of error: the mesh of k-points or wave vectors.